# A search for the first reaction for S4: Y2V4Cu3O16

Its self-consistent runs, the preliminary ones and those for corrections included. Energies and band edges depend on the cutoff and k-points, and different programs and functionals share no zero
| Program | Functional | Cutoff (eV) | Cell | Å³/atom | k-points | Energy (eV) | Pressure (GPa) | Largest force (eV/Å) |
| --- | --- | --- | --- | --- | --- | --- | --- | --- |
| VASP | r2scan+rvv10 (spin) | 500 | Cu2O2 | 10.677 | 42 | −35.73753 |  | 0.0055 |
| VASP | r2scan+rvv10 (spin) | 600 | Cu2O2 | 10.638 | 57 | −35.72753 | −0.049 | 0.0028 |
| VASP | r2scan+rvv10 | 500 | Cu2O2 | 10.638 | 86 | −35.61277 |  | 0.0047 |
| VASP | r2scan+rvv10 (spin) | 500 | Cu2O2 | 10.638 | 86 | −35.73979 |  | 0.0046 |
| VASP | r2scan+rvv10 (spin) | 500 | Cu2O2 | 10.638 | 86 | −35.78829 |  | 0.0045 |
| VASP | r2scan+rvv10 (spin) | 500 | Cu4O4 | 10.638 | 48 | −71.57899 |  | 0.0021 |
| VASP | r2scan+rvv10 (spin) | 500 | Cu4O4 | 10.638 | 48 | −71.57279 |  | 0.0023 |
| VASP | r2scan+rvv10 (spin) | 500 | Cu4O4 | 10.638 | 50 | −71.60525 |  | 0.1669 |
| VASP | r2scan+rvv10 (spin) | 500 | Cu2O2 | 10.638 | 95 | −35.73916 |  | 0.0037 |
| VASP | r2scan+rvv10 (spin) | 500 | Cu8O8 | 10.638 | 24 | −143.19532 |  | 0.0030 |
| VASP | r2scan+rvv10 (spin) | 500 | Cu4O4 | 10.638 | 44 | −71.63943 |  | 0.0031 |
| VASP | r2scan+rvv10 (spin) | 500 | Cu2O2 | 10.638 | 88 | −35.73871 |  | 0.0046 |
| VASP | r2scan+rvv10 (spin) | 600 | Cu4O4 | 10.656 | 21 | −71.61366 | 0.122 | 0.0061 |
| VASP | r2scan+rvv10 | 600 | Cu2O2 | 10.624 | 57 | −35.60777 | −0.077 | 0.0116 |
| VASP | r2scan+rvv10 (spin) | 600 | Cu4O4 | 10.656 | 58 | −71.61345 | −0.018 | 0.0073 |
| VASP | r2scan+rvv10 | 600 | Cu2O2 | 10.624 | 728 | −35.60752 | −0.065 | 0.0120 |
| VASP | r2scan+rvv10 (spin) | 500 | V2Cu1O6 | 10.893 | 31 | −96.20524 |  | 0.5282 |
| VASP | r2scan+rvv10 (spin) | 600 | V2Cu1O6 | 10.672 | 31 | −96.25781 | 0.055 | 0.0121 |
| VASP | r2scan+rvv10 (spin) | 600 | V2Cu1O6 | 10.672 | 148 | −96.25689 | 0.230 | 0.0130 |
| VASP | r2scan+rvv10 | 500 | V2Cu1O6 | 10.672 | 58 | −95.91128 |  | 0.3575 |
| VASP | r2scan+rvv10 (spin) | 500 | V2Cu1O6 | 10.672 | 58 | −96.22367 |  | 0.0237 |
| VASP | r2scan+rvv10 (spin) | 500 | V4Cu2O12 | 10.672 | 30 | −192.45794 |  | 0.0429 |
| VASP | r2scan+rvv10 (spin) | 500 | V4Cu2O12 | 10.672 | 31 | −192.47179 |  | 0.0432 |
| VASP | r2scan+rvv10 (spin) | 500 | V2Cu1O6 | 10.672 | 61 | −96.22383 |  | 0.0233 |
| VASP | r2scan+rvv10 (spin) | 600 | V4Cu2O12 | 10.672 | 62 | −192.53387 | 0.182 | 0.0554 |
| VASP | r2scan+rvv10 (spin) | 500 | Y2V2O8 | 13.346 | 6 | −157.86786 |  | 0.3631 |
| VASP | r2scan+rvv10 | 600 | Y2V2O8 | 13.202 | 6 | −157.92744 | −0.008 | 0.0101 |
| VASP | r2scan+rvv10 | 600 | Y2V2O8 | 13.202 | 18 | −157.92775 | 0.026 | 0.0113 |
| VASP | r2scan+rvv10 | 600 | C1O2 | 650.000 | 1 | −25.19197 | −0.000 | 0.0070 |
| VASP | r2scan+rvv10 | 600 | C1O2 | 650.000 | 1 | −25.19196 | −0.000 | 0.0071 |
| VASP | r2scan+rvv10 (spin) | 500 | C4O8 | 17.268 | 4 | −101.83379 |  | 0.3835 |
| VASP | r2scan+rvv10 | 600 | C4O8 | 13.412 | 4 | −102.13508 | −0.073 | 0.0234 |
| VASP | r2scan+rvv10 | 600 | C4O8 | 13.446 | 4 | −102.13466 | −0.009 | 0.0006 |
| VASP | r2scan+rvv10 | 600 | C4O8 | 13.446 | 15 | −102.13500 | −0.185 | 0.0004 |
| VASP | r2scan+rvv10 (spin) | 500 | C4O8 | 14.733 | 6 | −102.00402 |  | 0.3249 |
| VASP | r2scan+rvv10 | 600 | C4O8 | 13.441 | 4 | −102.13432 | −0.039 | 0.0099 |
| VASP | r2scan+rvv10 | 600 | C4O8 | 13.441 | 15 | −102.13514 | −0.208 | 0.0097 |
| VASP | r2scan+rvv10 (spin) | 500 | C2O4 | 14.759 | 18 | −50.96311 |  | 0.3321 |
| VASP | r2scan+rvv10 | 600 | C2O4 | 13.429 | 15 | −51.01568 | −0.078 | 0.0307 |
| VASP | r2scan+rvv10 | 600 | C2O4 | 13.429 | 60 | −51.01582 | −0.233 | 0.0301 |
| VASP | r2scan+rvv10 (spin) | 500 | Cu4V4O14 | 12.709 | 9 | −227.89477 |  | 0.4914 |
| VASP | r2scan+rvv10 (spin) | 600 | Cu4V4O14 | 12.540 | 9 | −227.99873 | −0.026 | 0.0312 |
| VASP | r2scan+rvv10 (spin) | 600 | Cu4V4O14 | 12.540 | 27 | −227.99927 | −0.055 | 0.0322 |
| VASP | r2scan+rvv10 | 500 | Cu4V4O14 | 12.540 | 15 | −226.76492 |  | 0.4857 |
| VASP | r2scan+rvv10 (spin) | 500 | Cu4V4O14 | 12.540 | 15 | −227.95220 |  | 0.0295 |
| VASP | r2scan+rvv10 (spin) | 500 | Cu4V4O14 | 12.540 | 15 | −227.99038 |  | 0.0937 |
| VASP | r2scan+rvv10 (spin) | 500 | Cu4V4O14 | 12.540 | 15 | −227.97815 |  | 0.0517 |
| VASP | r2scan+rvv10 (spin) | 500 | Cu4V4O14 | 12.540 | 15 | −227.95962 |  | 0.1021 |
| VASP | r2scan+rvv10 (spin) | 600 | Cu4V4O14 | 12.540 | 26 | −228.03713 | −0.097 | 0.1009 |
